# More states and competing phases in DFT: SmMgScInF11

DFT here is VASP in r²SCAN+rVV10.

S2020, as DFT relaxed it:
Pmn21; a 6.782, b 6.499, c 7.881, α 90.0, β 90.0, γ 90.0
Sm 2a 0.500 0.791 0.870
Mg 2a 0.000 0.107 0.862
Sc 2a 0.500 0.416 0.232
In 2a 0.500 0.284 0.690
F 2a 0.000 0.270 0.652
F 4b 0.801 0.895 0.341
F 2a 0.000 0.567 0.464
F 2a 0.000 0.053 0.104
F 4b 0.181 0.745 0.965
F 2a 0.500 0.602 0.431
F 2a 0.000 0.883 0.690
F 4b 0.196 0.450 0.207
Sm has 9 F at 2.26–2.46 Å; Mg has 6 F at 1.94–2.05 Å; Sc has 6 F at 1.97–2.14 Å; In has 8 F at 2.14–2.37 Å.

The relaxation of S2020 on the coarser k-mesh, printed by the script:
step   energy/eV  volume/Å³  force/(eV/Å)  pressure/GPa  cycles
   1  -315.55379     347.91        0.2517         0.684       9
   2  -315.58576    347.419        0.0273           0.1      13

VASP's OSZICAR for S2020, on the final 4×4×3 k-mesh:
       N       E                     dE             d eps       ncg     rms          rms(c)
DAV:   1    -0.315706486907E+03   -0.31571E+03   -0.46375E+00 10112   0.184E+01    0.262E+00
DAV:   2    -0.315594199772E+03    0.11229E+00   -0.57694E-01 10288   0.776E+00    0.146E+00
DAV:   3    -0.315590536916E+03    0.36629E-02   -0.11956E-01 10912   0.283E+00    0.120E+00
DAV:   4    -0.315590462570E+03    0.74346E-04   -0.19021E-02 10672   0.159E+00    0.780E-01
DAV:   5    -0.315590616363E+03   -0.15379E-03   -0.47698E-03 10768   0.831E-01    0.135E-01
DAV:   6    -0.315590298429E+03    0.31793E-03   -0.11267E-03 10432   0.447E-01    0.111E-01
DAV:   7    -0.315590307453E+03   -0.90241E-05   -0.18306E-04 10808   0.106E-01    0.798E-02
DAV:   8    -0.315590308454E+03   -0.10007E-05   -0.53229E-06  4752   0.430E-02
   1 F= -.31559031E+03 E0= -.31559031E+03  d E =-.177207E-15

S2429, as DFT relaxed it:
P41; a 9.839, b 9.839, c 6.935, α 90.0, β 90.0, γ 90.0
Sm 4a 0.789 0.537 0.922
Mg 4a 0.013 0.777 0.667
Sc 4a 0.255 0.033 0.405
In 4a 0.724 0.550 0.425
F 4a 0.111 0.406 0.724
F 4a 0.384 0.254 0.955
F 4a 0.593 0.810 0.881
F 4a 0.080 0.661 0.446
F 4a 0.860 0.076 0.082
F 4a 0.869 0.920 0.677
F 4a 0.991 0.373 0.391
F 4a 0.155 0.341 0.123
F 4a 0.836 0.786 0.991
F 4a 0.611 0.367 0.907
F 4a 0.608 0.574 0.701
Sm has 10 F at 2.34–2.54 Å; Mg has 6 F at 2.00–2.14 Å; Sc has 8 F at 1.99–2.28 Å; In has 8 F at 2.11–2.25 Å.

The relaxation of S2429 on the coarser k-mesh, printed by the script:
step   energy/eV  volume/Å³  force/(eV/Å)  pressure/GPa  cycles
   1  -630.84635    672.814        0.2331         0.662      12
   2  -630.90402    671.323        0.0258         0.058      12

VASP's OSZICAR for S2429, on the final 4×3×3 k-mesh:
       N       E                     dE             d eps       ncg     rms          rms(c)
DAV:   1    -0.631146161204E+03   -0.63115E+03   -0.10021E+01 10215   0.189E+01    0.372E+00
DAV:   2    -0.630916784898E+03    0.22938E+00   -0.11262E+00 10020   0.796E+00    0.205E+00
DAV:   3    -0.630906855367E+03    0.99295E-02   -0.26275E-01 10740   0.321E+00    0.182E+00
DAV:   4    -0.630907338668E+03   -0.48330E-03   -0.27707E-02 10620   0.123E+00    0.167E+00
DAV:   5    -0.630910772602E+03   -0.34339E-02   -0.10954E-02 10380   0.867E-01    0.468E-01
DAV:   6    -0.630906444729E+03    0.43279E-02   -0.11595E-02 10785   0.825E-01    0.103E-01
DAV:   7    -0.630906587547E+03   -0.14282E-03   -0.18163E-03 10785   0.244E-01    0.906E-02
DAV:   8    -0.630906587403E+03    0.14450E-06   -0.11422E-04  7125   0.109E-01
   1 F= -.63090659E+03 E0= -.63090659E+03  d E =-.379999E-34

S644, as DFT relaxed it:
P1; a 5.246, b 9.994, c 15.349, α 86.8, β 89.4, γ 89.4
Sm 0.457 0.333 0.138
Sm 0.529 0.325 0.391
Sm 0.469 0.327 0.643
Sm 0.532 0.334 0.891
Mg 0.035 0.487 0.499
Mg 0.478 0.754 0.177
Mg 0.968 0.494 0.744
Mg 0.026 0.499 0.991
Sc 0.039 0.014 0.399
Sc 0.029 0.020 0.900
Sc 0.470 0.736 0.688
Sc 0.527 0.745 0.939
In 0.943 0.534 0.246
In 0.979 0.011 0.152
In 0.548 0.732 0.433
In 0.970 0.012 0.650
F 0.236 0.840 0.388
F 0.804 0.829 0.145
F 0.682 0.692 0.305
F 0.369 0.740 0.057
F 0.202 0.678 0.247
F 0.621 0.560 0.166
F 0.871 0.656 0.492
F 0.357 0.544 0.429
F 0.147 0.195 0.172
F 0.846 0.184 0.418
F 0.334 0.133 0.363
F 0.668 0.138 0.120
F 0.717 0.394 0.023
F 0.244 0.317 0.503
F 0.274 0.402 0.274
F 0.747 0.341 0.252
F 0.889 0.469 0.378
F 0.109 0.490 0.120
F 0.321 0.925 0.193
F 0.129 0.019 0.026
F 0.721 0.914 0.442
F 0.877 0.008 0.283
F 0.222 0.848 0.889
F 0.786 0.833 0.642
F 0.620 0.723 0.810
F 0.385 0.720 0.560
F 0.152 0.658 0.738
F 0.645 0.548 0.680
F 0.844 0.663 0.987
F 0.355 0.555 0.930
F 0.152 0.189 0.670
F 0.836 0.188 0.921
F 0.325 0.140 0.865
F 0.659 0.130 0.612
F 0.715 0.390 0.524
F 0.239 0.328 0.003
F 0.281 0.393 0.774
F 0.757 0.321 0.753
F 0.883 0.476 0.870
F 0.118 0.473 0.622
F 0.305 0.915 0.693
F 0.133 0.010 0.527
F 0.710 0.919 0.942
F 0.872 0.014 0.781
Sm has 8 F at 2.18–2.50 Å; Mg has 6 F at 1.88–2.30 Å; Sc has 6 F at 1.98–2.12 Å; In has 6 or 7 F at 1.99–2.29 Å.

The relaxation of S644 on the coarser k-mesh, printed by the script:
step   energy/eV  volume/Å³  force/(eV/Å)  pressure/GPa  cycles
   1  -630.40887    814.072        0.3172         0.444       9
   2  -630.44709    797.895        0.3205         1.181      12
   3  -630.50314    800.942        0.0544        -0.113      14
   4  -630.50175    803.177        0.0595         -0.04      18
   5  -630.50382    803.318        0.0228        -0.044      17

VASP's OSZICAR for S644, on the final 5×3×2 k-mesh:
       N       E                     dE             d eps       ncg     rms          rms(c)
DAV:   1    -0.630689206532E+03   -0.63069E+03   -0.96423E+00 18015   0.197E+01    0.389E+00
DAV:   2    -0.630513793537E+03    0.17541E+00   -0.12891E+00 17790   0.835E+00    0.226E+00
DAV:   3    -0.630503513100E+03    0.10280E-01   -0.26537E-01 19200   0.364E+00    0.186E+00
DAV:   4    -0.630504533378E+03   -0.10203E-02   -0.37653E-02 18930   0.161E+00    0.145E+00
DAV:   5    -0.630505155193E+03   -0.62182E-03   -0.69396E-03 18915   0.113E+00    0.332E-01
DAV:   6    -0.630504404111E+03    0.75108E-03   -0.51509E-03 18135   0.670E-01    0.104E-01
DAV:   7    -0.630504449785E+03   -0.45675E-04   -0.98599E-04 19200   0.215E-01    0.749E-02
DAV:   8    -0.630504418669E+03    0.31116E-04   -0.13858E-04 13335   0.108E-01    0.249E-02
DAV:   9    -0.630504405745E+03    0.12924E-04   -0.13170E-05  8400   0.819E-02
   1 F= -.63050441E+03 E0= -.63050441E+03  d E =-.227986E-32

S17, as DFT relaxed it:
P1; a 5.508, b 5.614, c 13.931, α 80.3, β 80.3, γ 74.9
Sm 0.441 0.770 0.582
Sm 0.059 0.400 0.419
Mg 0.197 0.527 0.820
Mg 0.300 0.640 0.176
Sc 0.850 0.172 0.691
Sc 0.958 0.295 0.043
In 0.544 0.877 0.956
In 0.651 0.000 0.307
F 0.753 0.084 0.002
F 0.135 0.836 0.723
F 0.504 0.452 0.720
F 0.725 0.936 0.627
F 0.611 0.569 0.076
F 0.252 0.222 0.922
F 0.357 0.686 0.896
F 0.018 0.373 0.749
F 0.889 0.586 0.923
F 0.687 0.020 0.817
F 0.751 0.401 0.561
F 0.260 0.578 0.499
F 0.829 0.163 0.180
F 0.997 0.712 0.278
F 0.136 0.487 0.099
F 0.165 0.152 0.581
F 0.757 0.773 0.442
F 0.765 0.248 0.374
F 0.483 0.787 0.248
F 0.329 0.014 0.420
F 0.354 0.332 0.273
F 0.242 0.953 0.078
Sm has 8 F at 2.20–2.51 Å; Mg has 6 F at 1.93–2.02 Å; Sc has 7 F at 1.95–2.18 Å; In has 7 F at 2.02–2.21 Å.

The relaxation of S17 on the coarser k-mesh, printed by the script:
step   energy/eV  volume/Å³  force/(eV/Å)  pressure/GPa  cycles
   1  -315.50704    407.301        0.2655         0.621      14
   2  -315.48316    399.203        0.2739         1.926      12
   3   -315.5331    406.525        0.0425        -0.204      13
   4  -315.53435    406.357        0.0155         0.072      19

VASP's OSZICAR for S17, on the final 5×4×2 k-mesh:
       N       E                     dE             d eps       ncg     rms          rms(c)
DAV:   1    -0.315634208984E+03   -0.31563E+03   -0.50240E+00 12288   0.192E+01    0.265E+00
DAV:   2    -0.315539552639E+03    0.94656E-01   -0.63249E-01 12672   0.818E+00    0.155E+00
DAV:   3    -0.315535027949E+03    0.45247E-02   -0.12306E-01 13032   0.316E+00    0.121E+00
DAV:   4    -0.315535058405E+03   -0.30457E-04   -0.23280E-02 13080   0.187E+00    0.757E-01
DAV:   5    -0.315535323933E+03   -0.26553E-03   -0.66637E-03 13088   0.104E+00    0.191E-01
DAV:   6    -0.315534877555E+03    0.44638E-03   -0.21285E-03 12680   0.648E-01    0.140E-01
DAV:   7    -0.315534883260E+03   -0.57056E-05   -0.30782E-04 13088   0.161E-01    0.115E-01
DAV:   8    -0.315534882416E+03    0.84476E-06   -0.13314E-05  5888   0.641E-02
   1 F= -.31553488E+03 E0= -.31553488E+03  d E =-.547681E-52

S2, as DFT relaxed it:
P1; a 6.691, b 8.988, c 13.629, α 76.9, β 75.9, γ 90.0
Sm 0.786 0.295 0.469
Sm 0.005 0.970 0.032
Sm 0.265 0.802 0.470
Sm 0.485 0.470 0.033
Mg 0.636 0.388 0.750
Mg 0.921 0.136 0.250
Mg 0.137 0.885 0.750
Mg 0.356 0.636 0.250
Sc 0.641 0.829 0.633
Sc 0.921 0.553 0.139
Sc 0.463 0.054 0.140
Sc 0.353 0.216 0.361
In 0.632 0.941 0.867
In 0.811 0.716 0.362
In 0.250 0.330 0.632
In 0.021 0.441 0.869
F 0.586 0.714 0.946
F 0.898 0.768 0.193
F 0.579 0.320 0.630
F 0.684 0.052 0.557
F 0.834 0.467 0.022
F 0.958 0.947 0.871
F 0.656 0.170 0.807
F 0.444 0.876 0.772
F 0.060 0.669 0.806
F 0.318 0.824 0.630
F 0.438 0.302 0.479
F 0.781 0.538 0.489
F 0.606 0.573 0.162
F 0.225 0.574 0.147
F 0.018 0.724 0.016
F 0.039 0.292 0.547
F 0.668 0.198 0.339
F 0.917 0.938 0.337
F 0.987 0.337 0.166
F 0.050 0.201 0.352
F 0.838 0.499 0.306
F 0.665 0.967 0.022
F 0.990 0.214 0.946
F 0.436 0.267 0.195
F 0.212 0.102 0.697
F 0.282 0.557 0.555
F 0.334 0.977 0.952
F 0.310 0.381 0.774
F 0.831 0.891 0.724
F 0.620 0.607 0.693
F 0.690 0.449 0.871
F 0.962 0.394 0.726
F 0.931 0.794 0.550
F 0.251 0.048 0.485
F 0.152 0.076 0.146
F 0.755 0.066 0.165
F 0.490 0.224 0.017
F 0.604 0.806 0.483
F 0.128 0.692 0.357
F 0.294 0.434 0.332
F 0.364 0.838 0.167
F 0.513 0.706 0.338
F 0.377 0.004 0.306
F 0.232 0.477 0.955
Sm has 8 F at 2.20–2.50 Å; Mg has 6 F at 1.90–2.16 Å; Sc has 7 F at 1.96–2.21 Å; In has 7 F at 2.02–2.25 Å.

The relaxation of S2 on the coarser k-mesh, printed by the script:
step   energy/eV  volume/Å³  force/(eV/Å)  pressure/GPa  cycles
   1  -631.57082    774.655        0.2743         0.546       9
   2  -631.63033     771.51        0.0742         0.011      13
   3  -631.63326    772.842        0.0452         0.017      15
   4  -631.63571    773.018        0.0175        -0.031      17

VASP's OSZICAR for S2, on the final 4×3×2 k-mesh:
       N       E                     dE             d eps       ncg     rms          rms(c)
DAV:   1    -0.631849052477E+03   -0.63185E+03   -0.97329E+00 15855   0.193E+01    0.378E+00
DAV:   2    -0.631648303272E+03    0.20075E+00   -0.12155E+00 15525   0.835E+00    0.206E+00
DAV:   3    -0.631640274362E+03    0.80289E-02   -0.26469E-01 16800   0.336E+00    0.175E+00
DAV:   4    -0.631641007494E+03   -0.73313E-03   -0.31979E-02 16560   0.146E+00    0.159E+00
DAV:   5    -0.631643728659E+03   -0.27212E-02   -0.99350E-03 16200   0.980E-01    0.432E-01
DAV:   6    -0.631640213866E+03    0.35148E-02   -0.10570E-02 16770   0.794E-01    0.713E-02
DAV:   7    -0.631640308305E+03   -0.94439E-04   -0.16912E-03 16710   0.267E-01    0.758E-02
DAV:   8    -0.631640297085E+03    0.11219E-04   -0.10935E-04 10980   0.113E-01
   1 F= -.63164030E+03 E0= -.63164030E+03  d E =-.427536E-56

S3, as DFT relaxed it:
P1; a 6.685, b 8.976, c 13.619, α 76.9, β 76.0, γ 89.9
Sm 0.258 0.705 0.532
Sm 0.032 0.031 0.969
Sm 0.740 0.199 0.531
Sm 0.510 0.532 0.967
Mg 0.384 0.614 0.251
Mg 0.169 0.867 0.751
Mg 0.886 0.116 0.251
Mg 0.606 0.367 0.746
Sc 0.275 0.172 0.369
Sc 0.172 0.288 0.636
Sc 0.602 0.945 0.861
Sc 0.713 0.782 0.640
In 0.497 0.062 0.134
In 0.059 0.452 0.859
In 0.881 0.671 0.369
In 0.887 0.560 0.132
F 0.538 0.288 0.053
F 0.087 0.233 0.804
F 0.207 0.677 0.373
F 0.233 0.949 0.446
F 0.850 0.551 0.975
F 0.826 0.051 0.132
F 0.452 0.833 0.196
F 0.216 0.128 0.228
F 0.857 0.332 0.197
F 0.948 0.178 0.371
F 0.916 0.689 0.526
F 0.288 0.459 0.516
F 0.763 0.443 0.832
F 0.374 0.413 0.856
F 0.008 0.275 0.987
F 0.588 0.718 0.451
F 0.004 0.792 0.668
F 0.211 0.068 0.665
F 0.185 0.669 0.836
F 0.404 0.816 0.644
F 0.148 0.502 0.692
F 0.681 0.020 0.984
F 0.943 0.787 0.058
F 0.626 0.734 0.805
F 0.914 0.899 0.305
F 0.827 0.445 0.445
F 0.284 0.035 0.046
F 0.082 0.617 0.228
F 0.553 0.107 0.278
F 0.318 0.394 0.308
F 0.558 0.555 0.128
F 0.686 0.610 0.274
F 0.483 0.198 0.454
F 0.754 0.952 0.516
F 0.300 0.944 0.848
F 0.916 0.923 0.842
F 0.481 0.776 0.983
F 0.093 0.212 0.513
F 0.475 0.293 0.649
F 0.598 0.570 0.665
F 0.570 0.166 0.831
F 0.859 0.310 0.656
F 0.688 0.997 0.693
F 0.179 0.513 0.048
Sm has 8 F at 2.20–2.50 Å; Mg has 6 F at 1.89–2.17 Å; Sc has 7 F at 1.95–2.21 Å; In has 7 F at 2.02–2.25 Å.

The relaxation of S3 on the coarser k-mesh, printed by the script:
step   energy/eV  volume/Å³  force/(eV/Å)  pressure/GPa  cycles
   1  -631.57885    773.915        0.2725         0.537      11
   2  -631.64449    770.556         0.071         0.072      14
   3  -631.64729    771.401        0.0433        -0.058      13
   4  -631.65259    771.362        0.0164         -0.03      16

VASP's OSZICAR for S3, on the final 4×3×2 k-mesh:
       N       E                     dE             d eps       ncg     rms          rms(c)
DAV:   1    -0.631870630030E+03   -0.63187E+03   -0.97635E+00 15915   0.194E+01    0.376E+00
DAV:   2    -0.631666723635E+03    0.20391E+00   -0.12553E+00 15690   0.833E+00    0.212E+00
DAV:   3    -0.631656623252E+03    0.10100E-01   -0.25184E-01 16800   0.334E+00    0.179E+00
DAV:   4    -0.631656691066E+03   -0.67815E-04   -0.34529E-02 16710   0.160E+00    0.138E+00
DAV:   5    -0.631657892476E+03   -0.12014E-02   -0.87005E-03 16335   0.105E+00    0.296E-01
DAV:   6    -0.631656410439E+03    0.14820E-02   -0.62036E-03 16800   0.665E-01    0.111E-01
DAV:   7    -0.631656435412E+03   -0.24973E-04   -0.98141E-04 16800   0.204E-01    0.619E-02
DAV:   8    -0.631656412871E+03    0.22541E-04   -0.87009E-05  9840   0.960E-02    0.444E-02
DAV:   9    -0.631656384790E+03    0.28081E-04   -0.20804E-05  7605   0.112E-01    0.207E-02
DAV:  10    -0.631656375203E+03    0.95872E-05   -0.56687E-05  8610   0.813E-02
   1 F= -.63165638E+03 E0= -.63165638E+03  d E =-.255853E-42

S9, as DFT relaxed it:
C2; a 26.404, b 6.696, c 8.995, α 90.0, β 103.5, γ 90.0
Sm 4c 0.390 0.357 0.159
Sm 4c 0.390 0.877 0.666
Mg 4c 0.250 0.366 0.252
Mg 2a 0.000 0.831 0.000
Mg 2b 0.000 0.393 0.500
Sc 4c 0.309 0.420 0.692
Sc 4c 0.055 0.343 0.919
In 4c 0.192 0.313 0.806
In 4c 0.056 0.884 0.419
F 4c 0.152 0.319 0.579
F 4c 0.028 0.884 0.638
F 4c 0.310 0.485 0.186
F 4c 0.347 0.413 0.915
F 4c 0.117 0.033 0.333
F 4c 0.223 0.316 0.034
F 4c 0.239 0.548 0.740
F 4c 0.222 0.913 0.529
F 4c 0.310 0.746 0.688
F 4c 0.385 0.700 0.162
F 4c 0.381 0.346 0.403
F 4c 0.045 0.193 0.433
F 4c 0.052 0.570 0.440
F 4c 0.350 0.067 0.155
F 4c 0.457 0.539 0.066
F 4c 0.455 0.298 0.803
F 4c 0.449 0.152 0.067
F 4c 0.028 0.344 0.132
F 4c 0.237 0.684 0.247
F 4c 0.350 0.172 0.656
F 4c 0.383 0.890 0.912
F 4c 0.458 0.916 0.298
Sm has 8 F at 2.20–2.49 Å; Mg has 6 F at 1.90–2.16 Å; Sc has 7 F at 1.96–2.19 Å; In has 7 F at 2.03–2.26 Å.

The relaxation of S9 on the coarser k-mesh, printed by the script:
step   energy/eV  volume/Å³  force/(eV/Å)  pressure/GPa  cycles
   1  -631.49399    774.703        0.2571         0.544      12
   2  -631.55161    771.419        0.0768         0.045      13
   3   -631.5556     773.12        0.0248         0.011      17

VASP's OSZICAR for S9, on the final 4×3×2 k-mesh:
       N       E                     dE             d eps       ncg     rms          rms(c)
DAV:   1    -0.631773607163E+03   -0.63177E+03   -0.98074E+00 13605   0.194E+01    0.379E+00
DAV:   2    -0.631566742954E+03    0.20686E+00   -0.11666E+00 13485   0.821E+00    0.204E+00
DAV:   3    -0.631559093222E+03    0.76497E-02   -0.25884E-01 14400   0.339E+00    0.177E+00
DAV:   4    -0.631560646289E+03   -0.15531E-02   -0.30106E-02 13950   0.138E+00    0.173E+00
DAV:   5    -0.631563630752E+03   -0.29845E-02   -0.81427E-03 13860   0.870E-01    0.511E-01
DAV:   6    -0.631559789239E+03    0.38415E-02   -0.14790E-02 14250   0.884E-01    0.319E-01
DAV:   7    -0.631559851438E+03   -0.62199E-04   -0.18426E-03 14385   0.352E-01    0.263E-01
DAV:   8    -0.631559822400E+03    0.29038E-04   -0.12126E-04  9600   0.130E-01    0.159E-01
DAV:   9    -0.631559810826E+03    0.11574E-04   -0.27635E-04 10260   0.234E-01    0.500E-02
DAV:  10    -0.631559812378E+03   -0.15520E-05   -0.26001E-05  6330   0.858E-02
   1 F= -.63155981E+03 E0= -.63155981E+03  d E =-.154637E-15

S10, as DFT relaxed it:
P-1; a 6.692, b 8.989, c 13.595, α 76.9, β 76.0, γ 90.0
Sm 2i 0.873 0.584 0.280
Sm 2i 0.649 0.910 0.719
Mg 1c 0.000 0.500 0.000
Mg 2i 0.782 0.749 0.501
Mg 1d 0.500 0.000 0.000
Sc 2i 0.784 0.170 0.389
Sc 2i 0.495 0.557 0.116
In 2i 0.886 0.055 0.118
In 2i 0.674 0.332 0.612
F 2i 0.152 0.172 0.805
F 2i 0.697 0.114 0.556
F 2i 0.817 0.559 0.121
F 2i 0.468 0.424 0.731
F 2i 0.443 0.932 0.881
F 2i 0.070 0.717 0.947
F 2i 0.827 0.008 0.975
F 2i 0.477 0.221 0.943
F 2i 0.898 0.338 0.265
F 2i 0.377 0.328 0.584
F 2i 0.989 0.302 0.608
F 2i 0.636 0.154 0.739
F 2i 0.206 0.596 0.197
F 2i 0.828 0.950 0.417
F 2i 0.791 0.551 0.587
F 2i 0.762 0.383 0.442
F 2i 0.301 0.909 0.732
F 2i 0.555 0.665 0.807
F 2i 0.905 0.912 0.795
F 2i 0.690 0.504 0.977
F 2i 0.915 0.822 0.599
F 2i 0.529 0.805 0.592
Sm has 8 F at 2.20–2.49 Å; Mg has 6 F at 1.89–2.17 Å; Sc has 7 F at 1.96–2.19 Å; In has 7 F at 2.02–2.25 Å.

The relaxation of S10 on the coarser k-mesh, printed by the script:
step   energy/eV  volume/Å³  force/(eV/Å)  pressure/GPa  cycles
   1  -631.49611    774.453         0.269         0.554      10
   2  -631.55506    771.483        0.0747         0.056      13
   3  -631.55273    773.075        0.0412        -0.038      23
   4    -631.558    773.465        0.0255         0.404      14
   5  -631.45397    777.323        0.2544        -0.142      15
   6  -631.55783    774.228        0.0474        -0.091      17
   7  -631.56112    772.924        0.0377        -0.019      19
   8  -631.55111    768.513        0.0898         0.168      13
   9  -631.56286    771.477        0.0399        -0.009      24

VASP's OSZICAR for S10, on the final 4×3×2 k-mesh:
       N       E                     dE             d eps       ncg     rms          rms(c)
DAV:   1    -0.631779618714E+03   -0.63178E+03   -0.97941E+00 15870   0.192E+01    0.382E+00
DAV:   2    -0.631573618441E+03    0.20600E+00   -0.11951E+00 15630   0.827E+00    0.209E+00
DAV:   3    -0.631566099607E+03    0.75188E-02   -0.26372E-01 16800   0.336E+00    0.175E+00
DAV:   4    -0.631567062997E+03   -0.96339E-03   -0.31209E-02 16515   0.145E+00    0.157E+00
DAV:   5    -0.631570049342E+03   -0.29863E-02   -0.99363E-03 16410   0.815E-01    0.439E-01
DAV:   6    -0.631566879829E+03    0.31695E-02   -0.90536E-03 16470   0.761E-01    0.422E-02
DAV:   7    -0.631566914855E+03   -0.35026E-04   -0.15999E-03 16800   0.240E-01    0.538E-02
DAV:   8    -0.631566893196E+03    0.21659E-04   -0.86631E-05 10275   0.101E-01    0.229E-02
DAV:   9    -0.631566887505E+03    0.56901E-05   -0.52232E-05  8580   0.707E-02
   1 F= -.63156689E+03 E0= -.63156689E+03  d E =-.223828E-13

S11, as DFT relaxed it:
P-1; a 6.676, b 8.959, c 13.581, α 76.8, β 76.2, γ 89.6
Sm 2i 0.878 0.588 0.282
Sm 2i 0.641 0.917 0.721
Mg 1c 0.000 0.500 0.000
Mg 2i 0.781 0.751 0.504
Mg 1d 0.500 0.000 0.000
Sc 2i 0.892 0.055 0.116
Sc 2i 0.786 0.173 0.386
In 2i 0.673 0.337 0.609
In 2i 0.498 0.556 0.118
F 2i 0.155 0.167 0.803
F 2i 0.696 0.117 0.555
F 2i 0.826 0.560 0.123
F 2i 0.464 0.440 0.722
F 2i 0.287 0.894 0.741
F 2i 0.060 0.722 0.943
F 2i 0.165 0.988 0.026
F 2i 0.463 0.216 0.947
F 2i 0.567 0.064 0.118
F 2i 0.919 0.342 0.267
F 2i 0.377 0.333 0.579
F 2i 0.986 0.290 0.608
F 2i 0.613 0.161 0.738
F 2i 0.209 0.610 0.201
F 2i 0.796 0.950 0.417
F 2i 0.810 0.552 0.587
F 2i 0.762 0.384 0.442
F 2i 0.565 0.671 0.809
F 2i 0.698 0.498 0.978
F 2i 0.101 0.075 0.203
F 2i 0.914 0.837 0.597
F 2i 0.527 0.800 0.598
Sm has 8 F at 2.21–2.49 Å; Mg has 6 F at 1.89–2.18 Å; Sc has 7 F at 1.95–2.18 Å; In has 7 F at 2.02–2.25 Å.

The relaxation of S11 on the coarser k-mesh, printed by the script:
step   energy/eV  volume/Å³  force/(eV/Å)  pressure/GPa  cycles
   1  -631.52046    772.622        0.2584         0.555      10
   2  -631.59335    769.027        0.0888         0.123      14
   3  -631.59985    768.085        0.0712        -0.237      14
   4  -631.60577    768.124        0.0353         -0.12      18
   5  -631.60737    767.274        0.0093        -0.081      13

VASP's OSZICAR for S11, on the final 4×3×2 k-mesh:
       N       E                     dE             d eps       ncg     rms          rms(c)
DAV:   1    -0.631837784491E+03   -0.63184E+03   -0.98857E+00 15990   0.191E+01    0.380E+00
DAV:   2    -0.631620445554E+03    0.21734E+00   -0.11980E+00 15435   0.815E+00    0.208E+00
DAV:   3    -0.631610717684E+03    0.97279E-02   -0.26284E-01 16800   0.338E+00    0.181E+00
DAV:   4    -0.631611680913E+03   -0.96323E-03   -0.30741E-02 16260   0.142E+00    0.165E+00
DAV:   5    -0.631613954251E+03   -0.22733E-02   -0.10349E-02 16320   0.109E+00    0.480E-01
DAV:   6    -0.631611106002E+03    0.28482E-02   -0.91282E-03 16455   0.761E-01    0.999E-02
DAV:   7    -0.631611196159E+03   -0.90157E-04   -0.14477E-03 16800   0.240E-01    0.684E-02
DAV:   8    -0.631611184342E+03    0.11817E-04   -0.92945E-05 10515   0.114E-01
   1 F= -.63161118E+03 E0= -.63161118E+03  d E =-.333379E-14
